# More states and competing phases in DFT: CaCu5P4O16

DFT here is VASP in r²SCAN+rVV10.

S18, as DFT relaxed it:
P-1; a 4.805, b 10.172, c 12.532, α 105.5, β 92.8, γ 95.5
Ca 2i 0.793 0.600 0.910
Cu 2i 0.254 0.777 0.263
Cu 2i 0.644 0.879 0.097
Cu 2i 0.249 0.744 0.747
Cu 2i 0.880 0.650 0.416
Cu 2i 0.636 0.856 0.591
P 2i 0.729 0.612 0.157
P 2i 0.223 0.084 0.142
P 2i 0.722 0.576 0.637
P 2i 0.215 0.064 0.632
O 2i 0.167 0.285 0.906
O 2i 0.401 0.116 0.744
O 2i 0.421 0.617 0.184
O 2i 0.748 0.468 0.082
O 2i 0.683 0.825 0.934
O 2i 0.927 0.649 0.265
O 2i 0.912 0.090 0.166
O 2i 0.273 0.936 0.089
O 2i 0.201 0.320 0.433
O 2i 0.409 0.144 0.254
O 2i 0.416 0.577 0.666
O 2i 0.777 0.433 0.573
O 2i 0.704 0.829 0.434
O 2i 0.913 0.631 0.746
O 2i 0.905 0.062 0.657
O 2i 0.275 0.922 0.571
Ca has 6 O at 2.26–2.64 Å; Cu has 4 or 5 O at 1.89–2.28 Å (uncounted ones from 2.32); P has 4 O at 1.51–1.57 Å.

The relaxation of S18 on the coarser k-mesh, printed by the script:
step   energy/eV  volume/Å³  force/(eV/Å)  pressure/GPa  cycles
   1  -485.20158    587.413        0.2725         0.482      21
   2  -485.17524     576.49        0.2672         1.809      14
   3  -485.23061    585.965        0.0491        -0.169      15
   4  -485.23564    585.702        0.0237        -0.123      13

VASP's OSZICAR for S18, on the final 5×3×2 k-mesh:
       N       E                     dE             d eps       ncg     rms          rms(c)
DAV:   1     0.531744094332E+04    0.53174E+04   -0.19491E+05 15410   0.184E+03
DAV:   2     0.228901376673E+03   -0.50885E+04   -0.47458E+04 20020   0.842E+02
DAV:   3    -0.606022705032E+03   -0.83492E+03   -0.80044E+03 26210   0.290E+02
DAV:   4    -0.661156962486E+03   -0.55134E+02   -0.53874E+02 25230   0.981E+01
DAV:   5    -0.664749306572E+03   -0.35923E+01   -0.35426E+01 27330   0.224E+01
DAV:   6    -0.664993217726E+03   -0.24391E+00   -0.24164E+00 26270   0.613E+00    0.587E+01
DAV:   7    -0.496064273480E+03    0.16893E+03   -0.18439E+02 23780   0.626E+01    0.648E+01
DAV:   8    -0.491502395825E+03    0.45619E+01   -0.30106E+01 25870   0.221E+01    0.511E+01
DAV:   9    -0.486160402648E+03    0.53420E+01   -0.13292E+01 23680   0.162E+01    0.329E+01
DAV:  10    -0.484955354005E+03    0.12050E+01   -0.10294E+01 27200   0.151E+01    0.160E+01
DAV:  11    -0.485268139846E+03   -0.31279E+00   -0.21276E+00 19860   0.771E+00    0.605E+00
DAV:  12    -0.485226801456E+03    0.41338E-01   -0.41048E-01 21770   0.416E+00    0.286E+00
DAV:  13    -0.485242680930E+03   -0.15879E-01   -0.10463E-01 23950   0.176E+00    0.199E+00
DAV:  14    -0.485248107938E+03   -0.54270E-02   -0.21548E-02 22910   0.881E-01    0.102E+00
DAV:  15    -0.485248732724E+03   -0.62479E-03   -0.11385E-02 20490   0.706E-01    0.382E-01
DAV:  16    -0.485249403174E+03   -0.67045E-03   -0.64967E-03 25400   0.343E-01    0.266E-01
DAV:  17    -0.485249465802E+03   -0.62628E-04   -0.61239E-04 23780   0.224E-01    0.116E-01
DAV:  18    -0.485249439200E+03    0.26601E-04   -0.64232E-04 21910   0.124E-01    0.107E-01
DAV:  19    -0.485249425218E+03    0.13982E-04   -0.23288E-04 25190   0.762E-02    0.730E-02
DAV:  20    -0.485249406940E+03    0.18279E-04   -0.58116E-05 16230   0.551E-02    0.365E-02
DAV:  21    -0.485249406656E+03    0.28387E-06   -0.56540E-05 16320   0.325E-02
   1 F= -.48524941E+03 E0= -.48524941E+03  d E =-.155478E-29  mag=    10.0000

S23, as DFT relaxed it:
P-1; a 4.804, b 10.191, c 12.570, α 105.6, β 93.3, γ 95.0
Ca 2i 0.181 0.893 0.336
Cu 2i 0.257 0.255 0.006
Cu 2i 0.362 0.631 0.154
Cu 2i 0.754 0.731 0.496
Cu 2i 0.884 0.147 0.166
Cu 2i 0.647 0.367 0.343
P 2i 0.218 0.570 0.385
P 2i 0.781 0.423 0.112
P 2i 0.712 0.094 0.392
P 2i 0.262 0.903 0.097
O 2i 0.699 0.320 0.182
O 2i 0.298 0.667 0.314
O 2i 0.931 0.136 0.014
O 2i 0.085 0.858 0.502
O 2i 0.906 0.571 0.409
O 2i 0.273 0.424 0.331
O 2i 0.721 0.565 0.174
O 2i 0.089 0.420 0.087
O 2i 0.166 0.791 0.153
O 2i 0.807 0.188 0.319
O 2i 0.400 0.628 0.499
O 2i 0.588 0.370 0.002
O 2i 0.408 0.110 0.422
O 2i 0.717 0.944 0.332
O 2i 0.196 0.038 0.175
O 2i 0.571 0.908 0.074
Ca has 6 O at 2.25–2.59 Å; Cu has 4 or 5 O at 1.90–2.24 Å (uncounted ones from 2.33); P has 4 O at 1.51–1.57 Å.

The relaxation of S23 on the coarser k-mesh, printed by the script:
step   energy/eV  volume/Å³  force/(eV/Å)  pressure/GPa  cycles
   1  -485.14344    588.344        0.2825         0.498      24
   2  -485.12669    579.484         0.302         1.392      13
   3  -485.16453    587.082         0.096        -0.267      15
   4  -485.17522    586.232        0.0461        -0.134      14
   5  -485.17666    586.311        0.0233         0.163      12
   6  -485.17503    588.093        0.0388        -0.145      14

VASP's OSZICAR for S23, on the final 5×3×2 k-mesh:
       N       E                     dE             d eps       ncg     rms          rms(c)
DAV:   1     0.530814226197E+04    0.53081E+04   -0.19497E+05 15430   0.184E+03
DAV:   2     0.224312222830E+03   -0.50838E+04   -0.47411E+04 20150   0.841E+02
DAV:   3    -0.606568213628E+03   -0.83088E+03   -0.79665E+03 26230   0.289E+02
DAV:   4    -0.661458100719E+03   -0.54890E+02   -0.53680E+02 25360   0.982E+01
DAV:   5    -0.665005836321E+03   -0.35477E+01   -0.35007E+01 27470   0.218E+01
DAV:   6    -0.665233558680E+03   -0.22772E+00   -0.22569E+00 26220   0.597E+00    0.579E+01
DAV:   7    -0.496455773037E+03    0.16878E+03   -0.17797E+02 23920   0.609E+01    0.633E+01
DAV:   8    -0.491517106678E+03    0.49387E+01   -0.27102E+01 26120   0.196E+01    0.515E+01
DAV:   9    -0.485413156906E+03    0.61039E+01   -0.18081E+01 23420   0.181E+01    0.271E+01
DAV:  10    -0.485029614690E+03    0.38354E+00   -0.83123E+00 28250   0.131E+01    0.138E+01
DAV:  11    -0.485184207594E+03   -0.15459E+00   -0.16751E+00 20060   0.811E+00    0.355E+00
DAV:  12    -0.485175281865E+03    0.89257E-02   -0.34878E-01 22810   0.314E+00    0.194E+00
DAV:  13    -0.485184929974E+03   -0.96481E-02   -0.59979E-02 23400   0.131E+00    0.111E+00
DAV:  14    -0.485187136571E+03   -0.22066E-02   -0.13725E-02 24070   0.673E-01    0.566E-01
DAV:  15    -0.485188026920E+03   -0.89035E-03   -0.77194E-03 24160   0.489E-01    0.286E-01
DAV:  16    -0.485188025260E+03    0.16600E-05   -0.28148E-03 25600   0.342E-01    0.121E-01
DAV:  17    -0.485187950606E+03    0.74655E-04   -0.26325E-03 22460   0.223E-01    0.128E-01
DAV:  18    -0.485187938506E+03    0.12100E-04   -0.42732E-04 22020   0.117E-01    0.115E-01
DAV:  19    -0.485187840995E+03    0.97510E-04   -0.72970E-05 18020   0.757E-02    0.823E-02
DAV:  20    -0.485187729315E+03    0.11168E-03   -0.24923E-04 24450   0.151E-01    0.420E-02
DAV:  21    -0.485187735737E+03   -0.64223E-05   -0.20794E-04 20020   0.627E-02    0.326E-02
DAV:  22    -0.485187732182E+03    0.35552E-05   -0.26549E-05 12190   0.342E-02
   1 F= -.48518773E+03 E0= -.48518773E+03  d E =-.109996E-13  mag=    10.0000

S26, as DFT relaxed it:
P-1; a 5.455, b 9.187, c 12.337, α 90.2, β 101.1, γ 102.9
Ca 2i 0.611 0.344 0.085
Cu 2i 0.790 0.494 0.744
Cu 2i 0.757 0.116 0.906
Cu 2i 0.273 0.993 0.734
Cu 2i 0.262 0.139 0.412
Cu 2i 0.258 0.364 0.585
P 2i 0.114 0.178 0.147
P 2i 0.379 0.308 0.843
P 2i 0.683 0.176 0.637
P 2i 0.829 0.324 0.368
O 2i 0.126 0.612 0.744
O 2i 0.434 0.393 0.737
O 2i 0.199 0.155 0.813
O 2i 0.356 0.831 0.656
O 2i 0.849 0.156 0.070
O 2i 0.653 0.300 0.906
O 2i 0.715 0.424 0.432
O 2i 0.801 0.076 0.575
O 2i 0.620 0.103 0.745
O 2i 0.932 0.883 0.740
O 2i 0.863 0.331 0.664
O 2i 0.414 0.188 0.568
O 2i 0.100 0.311 0.433
O 2i 0.279 0.400 0.919
O 2i 0.287 0.099 0.095
O 2i 0.259 0.344 0.164
Ca has 7 O at 2.29–2.59 Å; Cu has 4 O at 1.90–2.02 Å; P has 4 O at 1.51–1.57 Å.

The relaxation of S26 on the coarser k-mesh, printed by the script:
step   energy/eV  volume/Å³  force/(eV/Å)  pressure/GPa  cycles
   1  -485.18158    592.071        0.2696         0.434      22
   2  -485.16869    583.636        0.2656         1.277      13
   3  -485.21552    589.292        0.0373         0.069      14
   4  -485.21758     590.66         0.027        -0.152      14

VASP's OSZICAR for S26, on the final 5×3×2 k-mesh:
       N       E                     dE             d eps       ncg     rms          rms(c)
DAV:   1     0.530283859881E+04    0.53028E+04   -0.19489E+05 15440   0.184E+03
DAV:   2     0.226737665373E+03   -0.50761E+04   -0.47337E+04 20170   0.839E+02
DAV:   3    -0.606548638648E+03   -0.83329E+03   -0.79882E+03 26270   0.289E+02
DAV:   4    -0.661761508370E+03   -0.55213E+02   -0.53980E+02 25200   0.984E+01
DAV:   5    -0.665351785935E+03   -0.35903E+01   -0.35409E+01 27380   0.222E+01
DAV:   6    -0.665589917766E+03   -0.23813E+00   -0.23590E+00 26230   0.607E+00    0.583E+01
DAV:   7    -0.496365253082E+03    0.16922E+03   -0.17829E+02 23820   0.612E+01    0.640E+01
DAV:   8    -0.491549121715E+03    0.48161E+01   -0.27962E+01 26220   0.199E+01    0.517E+01
DAV:   9    -0.485449177353E+03    0.60999E+01   -0.17961E+01 23270   0.182E+01    0.276E+01
DAV:  10    -0.485044255425E+03    0.40492E+00   -0.85011E+00 28340   0.134E+01    0.141E+01
DAV:  11    -0.485214824737E+03   -0.17057E+00   -0.16478E+00 19780   0.802E+00    0.408E+00
DAV:  12    -0.485204840382E+03    0.99844E-02   -0.36527E-01 23190   0.319E+00    0.211E+00
DAV:  13    -0.485216466582E+03   -0.11626E-01   -0.58004E-02 22770   0.137E+00    0.120E+00
DAV:  14    -0.485219807982E+03   -0.33414E-02   -0.16813E-02 23830   0.645E-01    0.616E-01
DAV:  15    -0.485221023492E+03   -0.12155E-02   -0.82740E-03 22870   0.444E-01    0.311E-01
DAV:  16    -0.485221351968E+03   -0.32848E-03   -0.23909E-03 26810   0.253E-01    0.185E-01
DAV:  17    -0.485221398033E+03   -0.46065E-04   -0.47135E-04 21040   0.175E-01    0.105E-01
DAV:  18    -0.485221360656E+03    0.37377E-04   -0.71248E-04 19750   0.112E-01    0.106E-01
DAV:  19    -0.485221352533E+03    0.81233E-05   -0.23122E-04 25000   0.677E-02    0.747E-02
DAV:  20    -0.485221319673E+03    0.32860E-04   -0.39522E-05 14950   0.542E-02    0.373E-02
DAV:  21    -0.485221316389E+03    0.32837E-05   -0.70262E-05 17630   0.364E-02
   1 F= -.48522132E+03 E0= -.48522132E+03  d E =-.614573E-28  mag=    10.0000

S30, as DFT relaxed it:
P-1; a 4.799, b 10.409, c 12.570, α 70.4, β 86.8, γ 83.1
Ca 2i 0.320 0.393 0.391
Cu 2i 0.744 0.231 0.631
Cu 2i 0.856 0.870 0.159
Cu 2i 0.618 0.649 0.091
Cu 2i 0.240 0.756 0.878
Cu 2i 0.142 0.134 0.338
P 2i 0.715 0.926 0.900
P 2i 0.280 0.071 0.600
P 2i 0.239 0.405 0.144
P 2i 0.790 0.595 0.343
O 2i 0.199 0.169 0.481
O 2i 0.799 0.825 0.021
O 2i 0.414 0.358 0.575
O 2i 0.569 0.638 0.945
O 2i 0.404 0.922 0.878
O 2i 0.776 0.075 0.383
O 2i 0.229 0.930 0.113
O 2i 0.591 0.072 0.625
O 2i 0.697 0.690 0.223
O 2i 0.334 0.295 0.258
O 2i 0.906 0.870 0.817
O 2i 0.097 0.127 0.686
O 2i 0.930 0.409 0.119
O 2i 0.302 0.542 0.152
O 2i 0.783 0.444 0.357
O 2i 0.093 0.610 0.367
Ca has 6 O at 2.23–2.60 Å; Cu has 4 or 5 O at 1.90–2.28 Å; P has 4 O at 1.51–1.57 Å.

The relaxation of S30 on the coarser k-mesh, printed by the script:
step   energy/eV  volume/Å³  force/(eV/Å)  pressure/GPa  cycles
   1   -485.0957    589.395        0.2719          0.47      23
   2  -485.08684     581.17        0.2956         1.297      13
   3  -485.12361    587.842        0.0585        -0.263      15
   4  -485.12829    587.012        0.0328        -0.043      13

VASP's OSZICAR for S30, on the final 5×3×2 k-mesh:
       N       E                     dE             d eps       ncg     rms          rms(c)
DAV:   1     0.529919039766E+04    0.52992E+04   -0.19479E+05 15410   0.184E+03
DAV:   2     0.223039499706E+03   -0.50762E+04   -0.47368E+04 20170   0.840E+02
DAV:   3    -0.605636344321E+03   -0.82868E+03   -0.79438E+03 26200   0.288E+02
DAV:   4    -0.661310765056E+03   -0.55674E+02   -0.54430E+02 25390   0.990E+01
DAV:   5    -0.664898501248E+03   -0.35877E+01   -0.35390E+01 27400   0.221E+01
DAV:   6    -0.665137441219E+03   -0.23894E+00   -0.23671E+00 26340   0.609E+00    0.581E+01
DAV:   7    -0.496353500645E+03    0.16878E+03   -0.17744E+02 23780   0.610E+01    0.634E+01
DAV:   8    -0.491399579342E+03    0.49539E+01   -0.27568E+01 25990   0.198E+01    0.515E+01
DAV:   9    -0.485379347276E+03    0.60202E+01   -0.18323E+01 23330   0.183E+01    0.271E+01
DAV:  10    -0.485010999746E+03    0.36835E+00   -0.83923E+00 28480   0.134E+01    0.137E+01
DAV:  11    -0.485142746165E+03   -0.13175E+00   -0.16465E+00 20120   0.816E+00    0.351E+00
DAV:  12    -0.485133602232E+03    0.91439E-02   -0.38521E-01 22520   0.324E+00    0.194E+00
DAV:  13    -0.485141493082E+03   -0.78908E-02   -0.65108E-02 23510   0.145E+00    0.112E+00
DAV:  14    -0.485142159054E+03   -0.66597E-03   -0.14589E-02 24880   0.766E-01    0.586E-01
DAV:  15    -0.485142400309E+03   -0.24126E-03   -0.10836E-02 22920   0.526E-01    0.337E-01
DAV:  16    -0.485142271505E+03    0.12880E-03   -0.36836E-03 25920   0.346E-01    0.165E-01
DAV:  17    -0.485142142974E+03    0.12853E-03   -0.20562E-03 23660   0.223E-01    0.143E-01
DAV:  18    -0.485142048011E+03    0.94963E-04   -0.48746E-04 21640   0.139E-01    0.128E-01
DAV:  19    -0.485141908060E+03    0.13995E-03   -0.19260E-04 20480   0.117E-01    0.659E-02
DAV:  20    -0.485141883236E+03    0.24824E-04   -0.31787E-04 20380   0.844E-02    0.598E-02
DAV:  21    -0.485141886615E+03   -0.33787E-05   -0.83865E-05 16940   0.511E-02
   1 F= -.48514189E+03 E0= -.48514189E+03  d E =-.839688E-13  mag=    10.0000

S48, as DFT relaxed it:
P1; a 5.019, b 6.223, c 18.465, α 90.1, β 93.1, γ 91.5
Ca 0.003 0.510 0.628
Ca 0.434 0.997 0.369
Cu 0.083 0.327 0.821
Cu 0.471 0.179 0.566
Cu 0.945 0.686 0.432
Cu 0.558 0.868 0.692
Cu 0.004 0.378 0.307
Cu 0.604 0.122 0.063
Cu 0.940 0.627 0.937
Cu 0.394 0.831 0.179
Cu 0.994 0.485 0.122
Cu 0.557 0.993 0.877
P 0.988 0.189 0.468
P 0.524 0.353 0.728
P 0.041 0.836 0.788
P 0.500 0.686 0.530
P 0.071 0.124 0.970
P 0.513 0.338 0.214
P 0.920 0.858 0.269
P 0.481 0.621 0.031
O 0.891 0.229 0.543
O 0.646 0.315 0.803
O 0.116 0.804 0.711
O 0.374 0.723 0.455
O 0.920 0.377 0.414
O 0.601 0.176 0.672
O 0.098 0.641 0.838
O 0.439 0.870 0.585
O 0.293 0.163 0.470
O 0.216 0.351 0.726
O 0.384 0.482 0.565
O 0.209 0.027 0.823
O 0.631 0.563 0.695
O 0.850 0.988 0.432
O 0.806 0.672 0.528
O 0.737 0.890 0.790
O 0.007 0.143 0.049
O 0.462 0.308 0.293
O 0.004 0.830 0.193
O 0.544 0.636 0.952
O 0.989 0.321 0.923
O 0.448 0.138 0.165
O 0.048 0.687 0.324
O 0.574 0.817 0.079
O 0.374 0.086 0.965
O 0.337 0.519 0.180
O 0.175 0.589 0.036
O 0.029 0.072 0.302
O 0.815 0.400 0.209
O 0.897 0.936 0.934
O 0.642 0.432 0.066
O 0.617 0.833 0.273
Ca has 6 O at 2.28–2.41 Å; Cu has 4 or 5 O at 1.91–2.29 Å (uncounted ones from 2.38); P has 4 O at 1.50–1.59 Å.

The relaxation of S48 on the coarser k-mesh, printed by the script:
step   energy/eV  volume/Å³  force/(eV/Å)  pressure/GPa  cycles
   1  -484.82873    577.786        0.2683         0.583      30
   2  -484.85663    575.346        0.0985        -0.096      14
   3  -484.86196    575.536        0.0681         0.125      13
   4  -484.86269    576.512        0.0301         0.033      14
   5  -484.92452    576.512        0.1404        -0.013      42
   6  -484.92683    575.762        0.0615        -0.046      14
   7  -484.92808    575.644         0.036         0.081      13

VASP's OSZICAR for S48, on the final 5×4×2 k-mesh:
       N       E                     dE             d eps       ncg     rms          rms(c)
DAV:   1     0.532070567223E+04    0.53207E+04   -0.19551E+05 21310   0.185E+03
DAV:   2     0.220091831771E+03   -0.51006E+04   -0.47542E+04 27380   0.846E+02
DAV:   3    -0.606966274130E+03   -0.82706E+03   -0.79417E+03 36300   0.291E+02
DAV:   4    -0.661133480413E+03   -0.54167E+02   -0.52972E+02 34490   0.977E+01
DAV:   5    -0.664774666006E+03   -0.36412E+01   -0.35897E+01 37940   0.221E+01
DAV:   6    -0.664997706927E+03   -0.22304E+00   -0.22087E+00 35640   0.597E+00    0.618E+01
DAV:   7    -0.508673536226E+03    0.15632E+03   -0.22117E+02 33020   0.688E+01    0.864E+01
DAV:   8    -0.492822442524E+03    0.15851E+02   -0.39987E+01 30010   0.398E+01    0.606E+01
DAV:   9    -0.490993679293E+03    0.18288E+01   -0.63777E+01 28710   0.338E+01    0.555E+01
DAV:  10    -0.488600338433E+03    0.23933E+01   -0.34202E+01 29990   0.264E+01    0.550E+01
DAV:  11    -0.486509219584E+03    0.20911E+01   -0.47394E+01 29380   0.228E+01    0.418E+01
DAV:  12    -0.487076214564E+03   -0.56699E+00   -0.28643E+01 34360   0.262E+01    0.490E+01
DAV:  13    -0.484385163665E+03    0.26911E+01   -0.37301E+01 30120   0.245E+01    0.267E+01
DAV:  14    -0.484900790816E+03   -0.51563E+00   -0.80643E+00 32600   0.168E+01    0.230E+01
DAV:  15    -0.485024609110E+03   -0.12382E+00   -0.25191E+00 32760   0.944E+00    0.173E+01
DAV:  16    -0.484967107370E+03    0.57502E-01   -0.11365E+00 26800   0.972E+00    0.110E+01
DAV:  17    -0.484979394843E+03   -0.12287E-01   -0.72819E-01 28500   0.995E+00    0.653E+00
DAV:  18    -0.484985903512E+03   -0.65087E-02   -0.71965E-01 34930   0.521E+00    0.508E+00
DAV:  19    -0.484945359549E+03    0.40544E-01   -0.18587E-01 30830   0.528E+00    0.377E+00
DAV:  20    -0.484934543536E+03    0.10816E-01   -0.13934E-01 34530   0.273E+00    0.271E+00
DAV:  21    -0.484930949257E+03    0.35943E-02   -0.48928E-02 29750   0.232E+00    0.158E+00
DAV:  22    -0.484939865685E+03   -0.89164E-02   -0.44928E-02 34400   0.135E+00    0.105E+00
DAV:  23    -0.484936069246E+03    0.37964E-02   -0.24286E-02 25910   0.153E+00    0.772E-01
DAV:  24    -0.484934241644E+03    0.18276E-02   -0.45830E-03 30310   0.562E-01    0.685E-01
DAV:  25    -0.484932543970E+03    0.16977E-02   -0.22743E-03 39140   0.386E-01    0.558E-01
DAV:  26    -0.484930190816E+03    0.23532E-02   -0.14122E-03 32610   0.728E-01    0.369E-01
DAV:  27    -0.484928979642E+03    0.12112E-02   -0.40311E-03 35870   0.740E-01    0.248E-01
DAV:  28    -0.484928997946E+03   -0.18304E-04   -0.19583E-03 27580   0.171E-01    0.224E-01
DAV:  29    -0.484929022718E+03   -0.24772E-04   -0.18405E-04 24360   0.138E-01    0.204E-01
DAV:  30    -0.484928599819E+03    0.42290E-03   -0.18295E-04 33400   0.244E-01    0.141E-01
DAV:  31    -0.484928328624E+03    0.27120E-03   -0.27735E-04 32980   0.217E-01    0.102E-01
DAV:  32    -0.484928252178E+03    0.76445E-04   -0.33585E-04 36580   0.116E-01    0.801E-02
DAV:  33    -0.484928217449E+03    0.34730E-04   -0.54218E-05 21610   0.576E-02    0.735E-02
DAV:  34    -0.484928187211E+03    0.30238E-04   -0.10417E-05 16860   0.405E-02    0.642E-02
DAV:  35    -0.484928101596E+03    0.85615E-04   -0.22863E-05 19860   0.149E-01    0.389E-02
DAV:  36    -0.484928092344E+03    0.92516E-05   -0.16711E-04 32480   0.798E-02    0.248E-02
DAV:  37    -0.484928094379E+03   -0.20352E-05   -0.32718E-05 17550   0.370E-02
   1 F= -.48492809E+03 E0= -.48492809E+03  d E =-.299816E-36  mag=     7.9998

S63, as DFT relaxed it:
P-1; a 4.999, b 6.232, c 18.538, α 92.9, β 93.2, γ 90.1
Ca 1c 0.000 0.500 0.000
Ca 1g 0.000 0.500 0.500
Cu 2i 0.073 0.341 0.193
Cu 2i 0.461 0.144 0.937
Cu 2i 0.464 0.992 0.752
Cu 2i 0.070 0.341 0.692
Cu 2i 0.547 0.140 0.437
P 2i 0.974 0.159 0.840
P 2i 0.515 0.346 0.099
P 2i 0.052 0.155 0.342
P 2i 0.541 0.349 0.599
O 2i 0.898 0.201 0.918
O 2i 0.639 0.317 0.173
O 2i 0.907 0.345 0.791
O 2i 0.588 0.159 0.043
O 2i 0.280 0.111 0.839
O 2i 0.206 0.349 0.098
O 2i 0.380 0.450 0.934
O 2i 0.190 0.037 0.194
O 2i 0.354 0.099 0.337
O 2i 0.458 0.337 0.676
O 2i 0.009 0.809 0.580
O 2i 0.987 0.350 0.295
O 2i 0.846 0.337 0.596
O 2i 0.576 0.838 0.455
O 2i 0.125 0.031 0.694
O 2i 0.427 0.553 0.565
Ca has 6 O at 2.27–2.41 Å; Cu has 4 or 5 O at 1.92–2.28 Å; P has 4 O at 1.50–1.58 Å.

The relaxation of S63 on the coarser k-mesh, printed by the script:
step   energy/eV  volume/Å³  force/(eV/Å)  pressure/GPa  cycles
   1  -484.72316    578.009        0.2653         0.636      32
   2  -484.75194    575.822        0.0667        -0.142      14
   3  -484.75601     575.41        0.0508        -0.045      14
   4  -484.75696    575.826        0.0309         -0.05      14

VASP's OSZICAR for S63, on the final 5×4×2 k-mesh:
       N       E                     dE             d eps       ncg     rms          rms(c)
DAV:   1     0.534285238428E+04    0.53429E+04   -0.19551E+05 21230   0.185E+03
DAV:   2     0.229035917366E+03   -0.51138E+04   -0.47629E+04 27210   0.847E+02
DAV:   3    -0.605673727709E+03   -0.83471E+03   -0.80086E+03 36140   0.292E+02
DAV:   4    -0.660496137326E+03   -0.54822E+02   -0.53606E+02 34810   0.975E+01
DAV:   5    -0.664104406764E+03   -0.36083E+01   -0.35603E+01 37850   0.219E+01
DAV:   6    -0.664329953429E+03   -0.22555E+00   -0.22350E+00 35770   0.597E+00    0.590E+01
DAV:   7    -0.501942810615E+03    0.16239E+03   -0.20923E+02 33450   0.655E+01    0.866E+01
DAV:   8    -0.493505333300E+03    0.84375E+01   -0.70895E+01 30620   0.331E+01    0.572E+01
DAV:   9    -0.488679048772E+03    0.48263E+01   -0.14685E+01 29510   0.275E+01    0.489E+01
DAV:  10    -0.488392341363E+03    0.28671E+00   -0.15845E+01 36270   0.210E+01    0.491E+01
DAV:  11    -0.490515872675E+03   -0.21235E+01   -0.23980E+01 30110   0.346E+01    0.578E+01
DAV:  12    -0.486653701786E+03    0.38622E+01   -0.17641E+01 31200   0.164E+01    0.325E+01
DAV:  13    -0.487164807313E+03   -0.51111E+00   -0.58722E+00 28520   0.205E+01    0.266E+01
DAV:  14    -0.485554234643E+03    0.16106E+01   -0.26255E+00 29970   0.154E+01    0.206E+01
DAV:  15    -0.483750498130E+03    0.18037E+01   -0.14195E+00 27870   0.122E+01    0.134E+01
DAV:  16    -0.483883736181E+03   -0.13324E+00   -0.41329E+00 35600   0.594E+00    0.957E+00
DAV:  17    -0.484094410625E+03   -0.21067E+00   -0.25648E-01 25890   0.342E+00    0.899E+00
DAV:  18    -0.484053533075E+03    0.40878E-01   -0.54772E-02 27220   0.234E+00    0.844E+00
DAV:  19    -0.484763116460E+03   -0.70958E+00   -0.40717E-01 29170   0.950E+00    0.794E+00
DAV:  20    -0.484890472356E+03   -0.12736E+00   -0.30678E-01 36670   0.354E+00    0.569E+00
DAV:  21    -0.484897611781E+03   -0.71394E-02   -0.10433E-01 36690   0.284E+00    0.423E+00
DAV:  22    -0.484884099384E+03    0.13512E-01   -0.41720E-02 28450   0.171E+00    0.337E+00
DAV:  23    -0.484863452298E+03    0.20647E-01   -0.19682E-02 32730   0.188E+00    0.207E+00
DAV:  24    -0.484842797524E+03    0.20655E-01   -0.37746E-02 35650   0.219E+00    0.124E+00
DAV:  25    -0.484831911458E+03    0.10886E-01   -0.32702E-02 38210   0.144E+00    0.886E-01
DAV:  26    -0.484826560601E+03    0.53509E-02   -0.66183E-03 33240   0.714E-01    0.719E-01
DAV:  27    -0.484823539891E+03    0.30207E-02   -0.26804E-03 28570   0.445E-01    0.630E-01
DAV:  28    -0.484820710142E+03    0.28297E-02   -0.12312E-03 37840   0.375E-01    0.551E-01
DAV:  29    -0.484814883163E+03    0.58270E-02   -0.15183E-03 38340   0.951E-01    0.429E-01
DAV:  30    -0.484813653869E+03    0.12293E-02   -0.28467E-03 36430   0.334E-01    0.387E-01
DAV:  31    -0.484810695511E+03    0.29584E-02   -0.49323E-04 30100   0.604E-01    0.344E-01
DAV:  32    -0.484808097874E+03    0.25976E-02   -0.19582E-03 38550   0.871E-01    0.238E-01
DAV:  33    -0.484807367579E+03    0.73029E-03   -0.27213E-03 37990   0.476E-01    0.180E-01
DAV:  34    -0.484807306649E+03    0.60931E-04   -0.10897E-03 31730   0.155E-01    0.163E-01
DAV:  35    -0.484807324400E+03   -0.17751E-04   -0.19960E-04 25570   0.771E-02    0.154E-01
DAV:  36    -0.484807383238E+03   -0.58838E-04   -0.12254E-05 16570   0.340E-02    0.150E-01
DAV:  37    -0.484807193435E+03    0.18980E-03   -0.10254E-04 21880   0.203E-01    0.216E-01
DAV:  38    -0.484807189006E+03    0.44287E-05   -0.50404E-05 20690   0.258E-02
   1 F= -.48480719E+03 E0= -.48480719E+03  d E =-.276315E-28  mag=    10.0028

CaCu2P2O8, as DFT relaxed it:
Fddd (origin choice 1); a 6.605, b 11.781, c 15.285, α 90.0, β 90.0, γ 90.0
Ca 8b 0.250 0.750 0.250
Cu 16c 0.875 0.625 0.375
P 16g 0.250 0.750 0.454
O 32h 0.436 0.751 0.393
O 32h 0.751 0.858 0.011
Ca has 8 O at 2.37–2.50 Å; Cu has 4 O at 1.93–1.94 Å; P has 4 O at 1.54 Å.

The relaxation of CaCu2P2O8 on the coarser k-mesh, printed by the script:
step   energy/eV  volume/Å³  force/(eV/Å)  pressure/GPa  cycles
   1  -251.03024     299.03        0.2102         0.519      20
   2  -251.01962    293.079        0.1956          1.91      13
   3   -251.0448    297.364        0.0119        -0.195      38

VASP's OSZICAR for CaCu2P2O8, on the final 4×4×3 k-mesh:
       N       E                     dE             d eps       ncg     rms          rms(c)
DAV:   1     0.278154661867E+04    0.27815E+04   -0.94094E+04  8336   0.179E+03
DAV:   2     0.114594975078E+03   -0.26670E+04   -0.24984E+04 11232   0.819E+02
DAV:   3    -0.315299470334E+03   -0.42989E+03   -0.41611E+03 14120   0.297E+02
DAV:   4    -0.342309375065E+03   -0.27010E+02   -0.26500E+02 13712   0.974E+01
DAV:   5    -0.343944157000E+03   -0.16348E+01   -0.16153E+01 14480   0.200E+01
DAV:   6    -0.344054057917E+03   -0.10990E+00   -0.10917E+00 14112   0.580E+00    0.409E+01
DAV:   7    -0.258060479040E+03    0.85994E+02   -0.81947E+01 13408   0.533E+01    0.425E+01
DAV:   8    -0.253752037800E+03    0.43084E+01   -0.12830E+01 14640   0.203E+01    0.336E+01
DAV:   9    -0.250819038863E+03    0.29330E+01   -0.10968E+01 12848   0.182E+01    0.162E+01
DAV:  10    -0.251055499493E+03   -0.23646E+00   -0.32379E+00 15120   0.104E+01    0.662E+00
DAV:  11    -0.251037478653E+03    0.18021E-01   -0.70221E-01 10664   0.896E+00    0.316E+00
DAV:  12    -0.251036378953E+03    0.10997E-02   -0.32403E-01 13280   0.356E+00    0.153E+00
DAV:  13    -0.251043795755E+03   -0.74168E-02   -0.33624E-02 10912   0.163E+00    0.739E-01
DAV:  14    -0.251045149854E+03   -0.13541E-02   -0.76669E-03 12896   0.433E-01    0.458E-01
DAV:  15    -0.251046210944E+03   -0.10611E-02   -0.15717E-03 12512   0.265E-01    0.146E-01
DAV:  16    -0.251046427593E+03   -0.21665E-03   -0.35742E-04 12856   0.104E-01    0.649E-02
DAV:  17    -0.251046456226E+03   -0.28633E-04   -0.98795E-05 12688   0.654E-02    0.547E-02
DAV:  18    -0.251046471529E+03   -0.15303E-04   -0.38413E-05 10080   0.556E-02    0.279E-02
DAV:  19    -0.251046480385E+03   -0.88559E-05   -0.16337E-05  7576   0.266E-02    0.122E-02
DAV:  20    -0.251046478638E+03    0.17464E-05   -0.50708E-06  6176   0.248E-02
   1 F= -.25104648E+03 E0= -.25104648E+03  d E =-.101459E-26  mag=     4.0000
